# Excerpts of the magnetic runs: TiXeO3 (part 2 of 3)

These runs are our DFT code's, and start from VASP's structure. Unless another functional is named they are based on r²SCAN, with a Hubbard U where the polymorph has one.

The nominal charges in TiXeO3 are Ti +4, Xe +2 and O -2.

Our DFT code, the lowest of the runs with spin–orbit coupling, polymorph S15. Fully relativistic potentials give this energy a zero of its own
Magnetization: |M| = 7.9986 μB,  M = (+6.7979, -0.0008, -4.2152) μB
E sigma→0 (E₀):  -115512.005825 eV

Our DFT code, high-frequency dielectric tensor by linear response in HSE06, polymorph S15, and the hybrid's share of exact exchange
  2.670   -0.016   -0.012
 -0.016    3.189    0.007
 -0.012    0.007    2.141
3 / trace = 3 / 8.000 = 0.375
Our DFT code warned that the k-mesh looks too coarse for this response.

On the structure relaxed in r2SCAN+EpsX+D4, polymorph S15 (60 atoms, P1, 23.749 Å³ an atom). The gaps are between the points of a coarse k-mesh, and so are upper limits
method and order                E (eV)         gap (eV)  net moment (μB)  moments (μB)
r2SCAN+EpsX+D4, lowest order    -115475.325    5.86      4.0              O |m| 0.00 to 0.57
r2SCAN+EpsX+D4, parallel spins  -115475.32391  5.859     8.0              O |m| 0.00 to 0.57
HSE06+D4, lowest order          -115277.25359  3.697     4.0              O |m| 0.00 to 0.55
runs in which some moments turned over or changed size, to under a third, and which so ended in another state than they started in: that relaxation; the first row; the second row
runs in which an O₂ molecule lost its spin, a fault of convergence that leaves the energy too high and can make the gap far too small: that relaxation; the first row; the second row

The lowest order's own cell after that relaxation, and its moments over 0.3 μB, polymorph S15. Some moments turned over or were lost in that relaxation, so this is no longer the lowest order
a =   7.3704   0.0026  -0.0680  (Å; length 7.371)
b =  -0.0010   8.8954   0.0085  (Å; length 8.895)
c =  -1.0709  -3.0486  21.7412  (Å; length 21.980)
element  fractional position   moment (μB)
O        0.4887 0.2053 0.0023  +0.57
O        0.7609 0.0224 0.8967  +0.57
O        0.6815 0.2319 0.1313  +0.57
O        0.4875 0.3379 0.0034  +0.57
O        0.7143 0.1389 0.8816  +0.57
O        0.7347 0.1084 0.1165  +0.57
O        0.9243 0.2754 0.0180  -0.57
O        0.2941 0.3079 0.8737  +0.57
O        0.0510 0.2647 0.9876  -0.57
O        0.2388 0.4303 0.8895  +0.57

Our DFT code, HSE06+D4, polymorph S15: the lowest order once more, with slower mixing and whole bands filled, since none of the final hybrid runs ended in it. It is on the structure that r²SCAN+D4 relaxed, at 500 eV and on a 2×2×1 k-mesh
Crystal: 60 atoms, lattice volume = 1453.605 Å³
Magnetization: 12.0000 μB (234.0000 up, 222.0000 down)
Absolute magnetization: 12.4210 μB (∫|ρ↑−ρ↓|, with the PAW one-centre terms)
E sigma→0 (E₀):  -115277.216229 eV
gap on that mesh (eV): 3.749
element  moment in r²SCAN (μB)  in HSE06 (μB)
O        +0.57                  +0.57
O        +0.57                  +0.57
O        +0.57                  +0.57
O        +0.57                  +0.57
O        +0.57                  +0.57
O        +0.57                  +0.57
O        +0.57                  +0.57
O        +0.57                  +0.57
O        +0.57                  +0.57
O        +0.57                  +0.57
O        +0.57                  +0.57
O        +0.57                  +0.57

Starting structure, polymorph S2, as r²SCAN+rVV10 relaxed it
atoms  volume (Å³ an atom)
60     22.783

The state that goes on, after relaxation of the cell and atoms in r²SCAN+D4, polymorph S2
state    atoms  volume (Å³ an atom)  space group  E (eV)         gap (eV)  moments (μB)
start 1  60     23.379               P1           -115514.29044  2.212     O |m| 0.00 to 0.57

The primitive cell to which the supercells and wavevectors below refer, and its spins, polymorph S2
a =   7.4319  -0.0013   0.0150  (Å; length 7.432)
b =   0.0041   8.9891   0.1123  (Å; length 8.990)
c =   2.4927   1.5819  21.0217  (Å; length 21.228)
element  fractional position   moment (μB)
O        0.3701 0.7579 0.9122  +0.57
O        0.4818 0.1069 0.9193  +0.57
O        0.7308 0.4079 0.9249  +0.57
O        0.1486 0.3734 0.9376  +0.57
O        0.9527 0.7066 0.9305  +0.57
O        0.9092 0.0760 0.9338  +0.57


The order that is called the lowest from here on, polymorph S2
uuduuudduddd in 101/011/002





No Monte Carlo for polymorph S2, as the fit doesn't determine the couplings: it misses an order that is left out by over two fifths of the rms energy
range of the orders' energies, a spin, over k_B (K): 35.4

The lowest order after its own relaxation in r²SCAN+D4, polymorph S2. A supercell has its own k-mesh, so this energy doesn't compare with the primitive cell's
state         atoms  volume (Å³ an atom)  space group  E (eV)        gap (eV)  moments (μB)
lowest order  120    23.344               P1           -231028.7175  2.248     O |m| 0.00 to 0.57



Our DFT code, the lowest of the runs with spin–orbit coupling, polymorph S2. Fully relativistic potentials give this energy a zero of its own
Magnetization: |M| = 0.0000 μB,  M = (+0.0000, -0.0000, +0.0000) μB
E sigma→0 (E₀):  -231024.167706 eV

Our DFT code, high-frequency dielectric response in HSE06, polymorph S2
The run left the spins that it started with, so it sets no share of exact exchange, and the final method is HSE06+D4.

On the structure relaxed in HSE06+D4, polymorph S2 (120 atoms, P1, 23.293 Å³ an atom). The gaps are between the points of a coarse k-mesh, and so are upper limits
method and order          E (eV)         gap (eV)  net moment (μB)  moments (μB)
HSE06+D4, lowest order    -230554.83684  3.757     0.0              O |m| 0.00 to 0.55
HSE06+D4, parallel spins  -230554.70221  3.596     24.0             O |m| 0.00 to 0.56

The lowest order's own cell after that relaxation, and its moments over 0.3 μB, polymorph S2
a =  -7.3987   8.9352   0.0832  (Å; length 11.601)
b =  -7.4077  -8.9321   0.0531  (Å; length 11.604)
c =  -5.1533   1.3517  21.1812  (Å; length 21.841)
element  fractional position   moment (μB)
O        0.2392 0.4853 0.9155  +0.55
O        0.8553 0.7594 0.9130  +0.56
O        0.8637 0.4712 0.9263  -0.56
O        0.2223 0.4638 0.9716  +0.56
O        0.8372 0.7413 0.9692  +0.55
O        0.1289 0.7838 0.9433  +0.55
O        0.9087 0.2203 0.9527  +0.55
O        0.6181 0.5633 0.9303  +0.55
O        0.1213 0.6968 0.9794  +0.56
O        0.9979 0.2649 0.9676  +0.55
O        0.0218 0.0058 0.9306  -0.55
O        0.9679 0.5163 0.9169  -0.55
O        0.7392 0.9854 0.9156  -0.55
O        0.3558 0.2594 0.9130  -0.56
O        0.3632 0.9708 0.9265  +0.56
O        0.7223 0.9639 0.9716  -0.56
O        0.3375 0.2413 0.9692  -0.55
O        0.6294 0.2838 0.9436  -0.55
O        0.4089 0.7199 0.9528  -0.55
O        0.1178 0.0634 0.9310  -0.55
O        0.6207 0.1962 0.9795  -0.56
O        0.4983 0.7647 0.9674  -0.55
O        0.5218 0.5053 0.9308  +0.55
O        0.4675 0.0158 0.9170  +0.55

Starting structure, polymorph S27, as r²SCAN+rVV10 relaxed it
atoms  volume (Å³ an atom)
60     23.475

The state that goes on, after relaxation of the cell and atoms in r²SCAN+D4, polymorph S27
state    atoms  volume (Å³ an atom)  space group  E (eV)         gap (eV)  moments (μB)
start 1  60     23.888               P1           -115514.21098  2.217     O |m| 0.00 to 0.57

The primitive cell to which the supercells and wavevectors below refer, and its spins, polymorph S27
a =   7.4307  -0.0030  -0.0767  (Å; length 7.431)
b =   0.0055   8.9848  -0.2247  (Å; length 8.988)
c =   2.7571   2.4724  21.3774  (Å; length 21.696)
element  fractional position   moment (μB)
O        0.7375 0.4907 0.0876  +0.57
O        0.3379 0.4378 0.8838  +0.57
O        0.1274 0.2109 0.9915  +0.57
O        0.5430 0.1612 0.0162  +0.57
O        0.2777 0.9609 0.0999  +0.57
O        0.7300 0.8439 0.0487  +0.57



Heisenberg fit, E = −Σ J s·s′ over pairs of unit spins within 13.5 Å, polymorph S27: 35 orders, rms energy 42.407 meV, rms miss of an order that is left out 42.408 meV
pair  distance (Å)  pairs a cell  J (meV)         error (meV)
O–O   3.23–3.41     3             not determined
O–O   3.48–3.64     4             not determined
O–O   3.76–3.94     4             not determined
O–O   4.06–4.20     2             not determined
O–O   5.08–5.10     2             not determined
O–O   5.39–5.39     1             not determined
O–O   5.74–5.89     3             not determined
O–O   6.12–6.30     2             not determined
O–O   6.35–6.45     8             not determined
O–O   6.57–6.61     2             not determined
O–O   6.81–6.92     2             not determined
O–O   7.29–7.43     9             not determined
O–O   7.64–7.80     2             not determined
O–O   7.90–7.98     2             not determined
O–O   8.14–8.25     3             not determined
O–O   8.50–8.62     4             not determined
O–O   8.71–8.78     2             not determined
O–O   8.92–8.99     7             not determined
O–O   9.19–9.37     3             not determined
O–O   9.39–9.58     5             not determined
O–O   9.65–9.81     7             not determined
O–O   9.86–10.05    4             not determined
O–O   10.11–10.31   3             not determined
O–O   10.63–10.74   3             not determined
O–O   10.97–11.15   9             not determined
O–O   11.24–11.41   4             not determined
O–O   11.48–11.66   15            not determined
O–O   11.76–11.95   6             not determined
O–O   12.12–12.29   7             not determined
O–O   12.35–12.55   5             not determined
O–O   12.61–12.80   5             not determined
O–O   12.89–12.98   3             not determined
O–O   13.15–13.35   7             not determined
O–O   13.38–13.47   3             not determined
a spin had nearly vanished in some of the runs that this fit was given, which can distort the couplings




No Monte Carlo for polymorph S27, as the fit doesn't determine the couplings: it misses an order that is left out by over two fifths of the rms energy
range of the orders' energies, a spin, over k_B (K): 493
a spin had nearly vanished in some of the runs, so this range can include the cost of losing it, and not only that of turning spins

The lowest order after its own relaxation in r²SCAN+D4, polymorph S27. A supercell has its own k-mesh, so this energy doesn't compare with the primitive cell's
state         atoms  volume (Å³ an atom)  space group  E (eV)        gap (eV)  moments (μB)
lowest order  120    23.888               P1           -231028.4552  2.27      O |m| 0.00 to 0.57



Our DFT code, the lowest of the runs with spin–orbit coupling, polymorph S27. Fully relativistic potentials give this energy a zero of its own
Magnetization: |M| = 0.0000 μB,  M = (-0.0000, +0.0000, +0.0000) μB
E sigma→0 (E₀):  -231023.967680 eV

Our DFT code, high-frequency dielectric response in HSE06, polymorph S27
The run left the spins that it started with, so it sets no share of exact exchange, and the final method is HSE06+D4.

On the structure relaxed in HSE06+D4, polymorph S27 (120 atoms, P1, 23.967 Å³ an atom). The gaps are between the points of a coarse k-mesh, and so are upper limits
method and order          E (eV)         gap (eV)  net moment (μB)  moments (μB)
HSE06+D4, lowest order    -230554.67954  3.77      0.0              O |m| 0.00 to 0.56
HSE06+D4, parallel spins  -230554.67041  3.744     24.0             O |m| 0.00 to 0.56


Starting structure, polymorph S3, as r²SCAN+rVV10 relaxed it
atoms  volume (Å³ an atom)
60     22.886

The state that goes on, after relaxation of the cell and atoms in r²SCAN+D4, polymorph S3
state    atoms  volume (Å³ an atom)  space group  E (eV)         gap (eV)  moments (μB)
start 1  60     23.58                P1           -115514.30272  2.249     O |m| 0.00 to 0.57

The primitive cell to which the supercells and wavevectors below refer, and its spins, polymorph S3
a =   7.4275  -0.0004   0.0112  (Å; length 7.428)
b =   0.0002   8.9880  -0.0175  (Å; length 8.988)
c =   1.0798   3.3058  21.1882  (Å; length 21.472)
element  fractional position   moment (μB)
O        0.5120 0.7762 0.0033  +0.57
O        0.2535 0.9705 0.9059  +0.57
O        0.7517 0.7713 0.1178  +0.57
O        0.0770 0.7148 0.0196  +0.57
O        0.7251 0.6570 0.8784  +0.57
O        0.2612 0.4475 0.1070  +0.57


The order that is called the lowest from here on, polymorph S3
uduudududdud in 100/011/002
By total energy a primitive cell, a run in another supercell lies below it, because the two supercells' parallel starts differ by more than its lead over that run. Its own supercell's parallel start ended with moments of other sizes, so that lead doesn't compare spin orders, and this order may not be the lowest.





No Monte Carlo for polymorph S3, as the fit doesn't determine the couplings: it misses an order that is left out by over two fifths of the rms energy
range of the orders' energies, a spin, over k_B (K): 497
a spin had nearly vanished in some of the runs, so this range can include the cost of losing it, and not only that of turning spins

The lowest order after its own relaxation in r²SCAN+D4, polymorph S3. A supercell has its own k-mesh, so this energy doesn't compare with the primitive cell's
state         atoms  volume (Å³ an atom)  space group  E (eV)         gap (eV)  moments (μB)
lowest order  120    23.58                P1           -231028.60566  2.25      O |m| 0.00 to 0.57



Our DFT code, the lowest of the runs with spin–orbit coupling, polymorph S3. Fully relativistic potentials give this energy a zero of its own
Magnetization: |M| = 0.0000 μB,  M = (+0.0000, -0.0000, -0.0000) μB
E sigma→0 (E₀):  -231024.067170 eV

Our DFT code, high-frequency dielectric tensor by linear response in HSE06, polymorph S3, and the hybrid's share of exact exchange
  2.721   -0.001    0.008
 -0.001    3.256   -0.003
  0.008   -0.003    2.194
3 / trace = 3 / 8.171 = 0.367
Our DFT code warned that the k-mesh looks too coarse for this response.

On the structure relaxed in r2SCAN+EpsX+D4, polymorph S3 (120 atoms, P1, 23.142 Å³ an atom). The gaps are between the points of a coarse k-mesh, and so are upper limits
method and order                E (eV)         gap (eV)  net moment (μB)  moments (μB)
r2SCAN+EpsX+D4, lowest order    -230954.38542  5.797     0.0              O |m| 0.00 to 0.57
r2SCAN+EpsX+D4, parallel spins  -230953.84165  5.796     22.0             O |m| 0.00 to 0.57
HSE06+D4, lowest order          -230554.60963  3.694     0.0              O |m| 0.00 to 0.55
runs in which some moments turned over or changed size, to under a third, and which so ended in another state than they started in: that relaxation; the first row; the second row; the third row
runs in which an O₂ molecule lost its spin, a fault of convergence that leaves the energy too high and can make the gap far too small: the second row

The lowest order's own cell after that relaxation, and its moments over 0.3 μB, polymorph S3. Some moments turned over or were lost in that relaxation, so this is no longer the lowest order
a =  -7.3721  -0.0001  -0.0103  (Å; length 7.372)
b =   0.0015  17.8002  -0.0628  (Å; length 17.800)
c =  -1.0688   5.6594 -21.1843  (Å; length 21.953)
element  fractional position   moment (μB)
O        0.4909 0.3877 0.9964  +0.57
O        0.7286 0.9303 0.0926  +0.57
O        0.2487 0.4455 0.8816  +0.57
O        0.4864 0.3212 0.9979  +0.57
O        0.7323 0.8630 0.1166  +0.57
O        0.2358 0.5030 0.8984  +0.57
O        0.9257 0.3647 0.9808  +0.57
O        0.2648 0.7669 0.1236  -0.57
O        0.7407 0.2811 0.8901  +0.57
O        0.0468 0.8532 0.0123  -0.57
O        0.2405 0.7135 0.1027  -0.57
O        0.6950 0.3462 0.8726  +0.57
O        0.4838 0.8917 0.9918  -0.57
O        0.7498 0.4332 0.0962  +0.57
O        0.2379 0.9485 0.8781  -0.57
O        0.5048 0.8240 0.0044  -0.57
O        0.7218 0.3658 0.1154  +0.57
O        0.2310 0.0038 0.8980  -0.57
O        0.9265 0.8714 0.9784  -0.57
O        0.2727 0.2654 0.1229  +0.57
O        0.7481 0.7799 0.8917  -0.57
O        0.0496 0.3566 0.0136  +0.57
O        0.2309 0.2128 0.1032  +0.57
O        0.6907 0.8432 0.8743  -0.57

Our DFT code, HSE06+D4, polymorph S3: the lowest order once more, with slower mixing and whole bands filled, since none of the final hybrid runs ended in it. It is on the structure that r²SCAN+D4 relaxed, at 500 eV and on a 2×1×1 k-mesh
Crystal: 120 atoms, lattice volume = 2829.617 Å³
Magnetization: 0.0000 μB (456.0000 up, 456.0000 down)
Absolute magnetization: 24.8333 μB (∫|ρ↑−ρ↓|, with the PAW one-centre terms)
E sigma→0 (E₀):  -230554.505882 eV
gap on that mesh (eV): 3.752
element  moment in r²SCAN (μB)  in HSE06 (μB)
O        +0.57                  +0.57
O        -0.57                  -0.57
O        +0.57                  +0.57
O        +0.57                  +0.57
O        -0.57                  -0.57
O        +0.57                  +0.57
O        +0.57                  +0.57
O        -0.57                  -0.57
O        +0.57                  +0.57
O        -0.57                  -0.57
O        -0.57                  -0.57
O        +0.57                  +0.57
O        -0.57                  -0.57
O        +0.57                  +0.57
O        -0.57                  -0.57
O        -0.57                  -0.57
O        +0.57                  +0.57
O        -0.57                  -0.57
O        -0.57                  -0.57
O        +0.57                  +0.57
O        -0.57                  -0.57
O        +0.57                  +0.57
O        +0.57                  +0.57
O        -0.57                  -0.57

Starting structure, polymorph S36, as r²SCAN+rVV10 relaxed it
atoms  volume (Å³ an atom)
60     23.688

The state that goes on, after relaxation of the cell and atoms in r²SCAN+D4, polymorph S36
state    atoms  volume (Å³ an atom)  space group  E (eV)         gap (eV)  moments (μB)
start 1  60     24.269               P1           -115514.22655  2.277     O |m| 0.00 to 0.57

The primitive cell to which the supercells and wavevectors below refer, and its spins, polymorph S36
a =   7.4254  -0.0029  -0.0177  (Å; length 7.425)
b =   0.0012   8.9842   0.1253  (Å; length 8.985)
c =   1.6711   0.9570  21.8365  (Å; length 21.921)
element  fractional position   moment (μB)
O        0.8882 0.2727 0.0071  +0.57
O        0.6506 0.3738 0.8855  +0.57
O        0.6169 0.2803 0.1230  +0.57
O        0.4602 0.1567 0.9929  +0.57
O        0.1980 0.1181 0.8813  +0.57
O        0.1513 0.0031 0.1102  +0.57


The order that is called the lowest from here on, polymorph S36
ududduddduud in 100/011/002

Orders of polymorph S36 that are left out of that ranking and of the fit
supercell    spins         above parallel (meV a primitive cell)  why
100/010/002  uuuuuudududu  -752.305                               The parallel start in this cell ended well above those in other cells.

Heisenberg fit, E = −Σ J s·s′ over pairs of unit spins within 13.5 Å, polymorph S36: 22 orders, rms energy 75.084 meV, rms miss of an order that is left out 75.084 meV
pair  distance (Å)  pairs a cell  J (meV)         error (meV)
O–O   3.28–3.45     7             not determined
O–O   3.49–3.68     2             not determined
O–O   3.75–3.75     1             not determined
O–O   4.37–4.49     3             not determined
O–O   4.58–4.58     1             not determined
O–O   4.99–4.99     1             not determined
O–O   5.21–5.21     1             not determined
O–O   6.10–6.22     4             not determined
O–O   6.32–6.39     4             not determined
O–O   6.57–6.76     2             not determined
O–O   6.87–6.93     2             not determined
O–O   7.35–7.54     9             not determined
O–O   7.60–7.60     1             not determined
O–O   8.10–8.21     4             not determined
O–O   8.36–8.48     2             not determined
O–O   8.61–8.76     5             not determined
O–O   8.89–8.99     7             not determined
O–O   9.12–9.30     3             not determined
O–O   9.52–9.71     10            not determined
O–O   9.74–9.92     9             not determined
O–O   9.96–10.07    3             not determined
O–O   10.29–10.46   3             not determined
O–O   10.55–10.64   3             not determined
O–O   10.83–10.96   5             not determined
O–O   11.11–11.17   2             not determined
O–O   11.34–11.50   4             not determined
O–O   11.62–11.77   15            not determined
O–O   11.93–12.12   6             not determined
O–O   12.14–12.33   11            not determined
O–O   12.40–12.58   5             not determined
O–O   12.67–12.86   7             not determined
O–O   12.89–13.02   5             not determined
O–O   13.15–13.26   5             not determined
O–O   13.37–13.49   7             not determined
a spin had nearly vanished in some of the runs that this fit was given, which can distort the couplings




No Monte Carlo for polymorph S36, as the fit doesn't determine the couplings: it misses an order that is left out by over two fifths of the rms energy
range of the orders' energies, a spin, over k_B (K): 500
a spin had nearly vanished in some of the runs, so this range can include the cost of losing it, and not only that of turning spins

The lowest order after its own relaxation in r²SCAN+D4, polymorph S36. A supercell has its own k-mesh, so this energy doesn't compare with the primitive cell's
state         atoms  volume (Å³ an atom)  space group  E (eV)         gap (eV)  moments (μB)
lowest order  120    24.18                P1           -231028.47712  2.253     O |m| 0.00 to 0.57



Our DFT code, the lowest of the runs with spin–orbit coupling, polymorph S36. Fully relativistic potentials give this energy a zero of its own
Magnetization: |M| = 7.9985 μB,  M = (+5.6558, +5.6558, -0.0000) μB
E sigma→0 (E₀):  -231024.025369 eV

Our DFT code, high-frequency dielectric response in HSE06, polymorph S36
The run left the spins that it started with, so it sets no share of exact exchange, and the final method is HSE06+D4.

On the structure relaxed in HSE06+D4, polymorph S36 (120 atoms, P1, 24.125 Å³ an atom). The gaps are between the points of a coarse k-mesh, and so are upper limits
method and order          E (eV)         gap (eV)  net moment (μB)  moments (μB)
HSE06+D4, lowest order    -230554.75813  3.745     -4.0             O |m| 0.00 to 0.56
HSE06+D4, parallel spins  -230553.85767  3.415     16.0             O |m| 0.00 to 0.56
runs in which some moments turned over or changed size, to under a third, and which so ended in another state than they started in: that relaxation; the second row
runs in which an O₂ molecule lost its spin, a fault of convergence that leaves the energy too high and can make the gap far too small: that relaxation; the second row
